# A shear to the peak of the stress for S1: Mg3TeI10

Its self-consistent runs. A gap that is reported also takes in k-points off these meshes
| Program | Functional | Cutoff (eV) | Cell | Å³/atom | k-points | Energy (eV) | Band edges on its mesh (eV) | Pressure (GPa) | Largest force (eV/Å) |
| --- | --- | --- | --- | --- | --- | --- | --- | --- | --- |
| Our DFT code | r2scan+rvv10 | 500 | Mg6Te2I20 | 37.152 | 13 | −176083.32553 | 4.5848 6.7033 | −0.065 | 0.0019 |
| Our DFT code | r2scan+rvv10 | 500 | Mg6Te2I20 | 37.524 | 13 | −176083.30824 | 4.4555 6.5891 | −0.241 | 0.0018 |
| Our DFT code | r2scan+rvv10 | 500 | Mg6Te2I20 | 37.524 | 13 | −176083.30897 | 4.4573 6.5937 | −0.250 | 0.0016 |
| Our DFT code | r2scan+rvv10 | 500 | Mg6Te2I20 | 37.524 | 13 | −176083.31521 | 4.4651 6.5820 | −0.165 | 0.0023 |
| Our DFT code | r2scan+rvv10 | 500 | Mg6Te2I20 | 37.152 | 13 | −176083.32128 | 4.5816 6.7032 | −0.062 | 0.0009 |
| Our DFT code | r2scan+rvv10 | 500 | Mg6Te2I20 | 37.152 | 13 | −176083.32361 | 4.5870 6.7008 | −0.063 | 0.0016 |
| Our DFT code | r2scan+rvv10 | 500 | Mg6Te2I20 | 36.981 | 13 | −176083.32643 | 4.6433 6.7579 | 0.006 | 0.0012 |
| Our DFT code | r2scan+rvv10 | 500 | Mg6Te2I20 | 36.997 | 13 | −176083.32645 | 4.6380 6.7528 | −0.000 | 0.0005 |
| Our DFT code | r2scan+rvv10 | 500 | Mg6Te2I20 | 36.533 | 13 | −176083.27616 | 4.8067 6.8971 | 0.250 | 0.0017 |
| Our DFT code | r2scan+rvv10 | 500 | Mg6Te2I20 | 37.291 | 13 | −176083.28787 | 4.5401 6.6553 | −0.057 | 0.0017 |
| Our DFT code | r2scan+rvv10 | 500 | Mg6Te2I20 | 37.141 | 13 | −176083.29018 | 4.5928 6.7017 | −0.003 | 0.0018 |
| Our DFT code | r2scan+rvv10 | 500 | Mg6Te2I20 | 37.131 | 13 | −176083.29023 | 4.5964 6.7042 | −0.003 | 0.0012 |
| Our DFT code | r2scan+rvv10 | 500 | Mg6Te2I20 | 36.842 | 13 | −176083.31645 | 4.6926 6.7997 | 0.076 | 0.0020 |
| Our DFT code | r2scan+rvv10 | 500 | Mg6Te2I20 | 37.063 | 13 | −176083.31765 | 4.6158 6.7293 | −0.013 | 0.0005 |
| Our DFT code | r2scan+rvv10 | 500 | Mg6Te2I20 | 37.026 | 13 | −176083.31776 | 4.6287 6.7407 | 0.001 | 0.0011 |
| Our DFT code | r2scan+rvv10 | 500 | Mg6Te2I20 | 37.055 | 13 | −176083.30529 | 4.6200 6.7294 | 0.005 | 0.0010 |
| Our DFT code | r2scan+rvv10 | 500 | Mg6Te2I20 | 37.070 | 13 | −176083.30531 | 4.6154 6.7247 | 0.001 | 0.0007 |
| Our DFT code | r2scan+rvv10 | 500 | Mg6Te2I20 | 37.113 | 13 | −176083.29021 | 4.6026 6.7099 | 0.005 | 0.0013 |
| Our DFT code | r2scan+rvv10 | 500 | Mg6Te2I20 | 37.132 | 13 | −176083.29023 | 4.5960 6.7040 | −0.000 | 0.0011 |
| Our DFT code | r2scan+rvv10 | 500 | Mg6Te2I20 | 37.195 | 13 | −176083.27346 | 4.5771 6.6842 | −0.001 | 0.0015 |
| Our DFT code | r2scan+rvv10 | 500 | Mg6Te2I20 | 37.257 | 13 | −176083.25604 | 4.5583 6.6657 | −0.001 | 0.0016 |
| Our DFT code | r2scan+rvv10 | 500 | Mg6Te2I20 | 37.258 | 13 | −176083.25607 | 4.5576 6.6653 | −0.001 | 0.0011 |
| Our DFT code | r2scan+rvv10 | 500 | Mg6Te2I20 | 37.321 | 13 | −176083.23908 | 4.5383 6.6476 | 0.000 | 0.0016 |
| Our DFT code | r2scan+rvv10 | 500 | Mg6Te2I20 | 37.290 | 13 | −176083.24748 | 4.5481 6.6565 | −0.000 | 0.0022 |
